# Local structure and the atoms' vibrations: Zn3Ga8Co, polymorph S91

Zn3Ga8Co is treated as an alloy, with no charges.

Local structure and the atoms' vibrations of polymorph S91: near contacts, from the learned potential's harmonic phonons
| Pair | Contacts in the primitive cell | Mean length (Å) | Static variance (Å²) | Thermal σ² at 20 K (Å²) | At 300 K | Range of lengths (Å) | Range of σ² at 300 K |
| --- | --- | --- | --- | --- | --- | --- | --- |
| Zn–Co | 4 | 2.500 | 0.0000 | 0.0026 | 0.0063 | 2.500 to 2.500 | 0.0063 to 0.0063 |
| Ga–Co | 16 | 2.537 | 0.0000 | 0.0031 | 0.0096 | 2.537 to 2.537 | 0.0096 to 0.0096 |
| Zn–Zn | 4 | 2.500 | 0.0000 | 0.0027 | 0.0069 | 2.500 to 2.500 | 0.0069 to 0.0069 |
| Zn–Ga | 48 | 2.741 | 0.0052 | 0.0040 | 0.0167 | 2.666 to 2.839 | 0.0105 to 0.0256 |
| Ga–Ga from 2.66 Å | 40 | 2.823 | 0.0134 | 0.0039 | 0.0155 | 2.664 to 3.018 | 0.0124 to 0.0225 |
| Ga–Ga from 3.22 Å | 16 | 3.222 | 0.0000 | 0.0044 | 0.0198 | 3.222 to 3.222 | 0.0198 to 0.0198 |
| Ga–Ga from 3.51 Å | 16 | 3.506 | 0.0000 | 0.0046 | 0.0221 | 3.506 to 3.506 | 0.0221 to 0.0221 |

The atoms' vibrations in S91, where β is the reduced partition function ratio for a nominal isotope one unit heavier than the element's mean mass
| Element | Kinetic energy at 300 K (meV) | Mean force constant (N/m) | 1000 ln β per mass unit at 300 K | At 600 K |
| --- | --- | --- | --- | --- |
| Co | 41.61 | 135 | 1.83 | 0.46 |
| Zn | 40.30 | 80 | 0.88 | 0.22 |
| Ga | 40.00 | 68 | 0.67 | 0.17 |

Limits and warnings
The motion is harmonic, so the peaks are symmetric. These values have no error bar of their own.
In S91 45% of the rms force at 600 K isn't harmonic, so its values at that temperature and above are rough.

Wall time and hardware
The phonons, the pair distributions and the neutron spectra together, in the learned potential, for S91 (24 atoms in the cell): 12 s on one H100 and 20 CPU cores, both shared with up to five other calculations.
